# The study of a defect in HSE06 for S3: Mg3Ga2B4O12

Its self-consistent runs, the preliminary ones and those for corrections included. Energies and band edges depend on the cutoff and k-points, and different programs and functionals share no zero. A gap that is reported also takes in k-points off these meshes
| Program | Functional | Cutoff (eV) | Cell | Å³/atom | k-points | Energy (eV) | Band edges on its mesh (eV) | Pressure (GPa) | Largest force (eV/Å) |
| --- | --- | --- | --- | --- | --- | --- | --- | --- | --- |
| Our DFT code | r2scan+rvv10 | 500 | Mg6Ga4B8O24 | 8.774 | 19 | −41650.63944 | 6.7460 11.8521 | 0.102 | 0.1055 |
| Our DFT code | r2scan+rvv10 | 500 | Mg6Ga4B8O24 | 8.779 | 19 | −41650.64339 | 6.7374 11.8773 | 0.002 | 0.0112 |
| Our DFT code | r2scan+rvv10 | 500 | Mg6Ga4B8O24 | 8.779 | 50 | −41650.64339 | 6.7430 11.8773 | 0.002 | 0.0112 |
| Our DFT code | r2scan (the frozen core as stored) | 500 | Mg6Ga4B8O24 | 8.779 | 19 | −41664.94071 | 6.7454 11.9141 | 1.069 | 0.0653 |
| Our DFT code | r2scan (the frozen core as stored) | 500 | Mg6Ga4B8O24 | 8.779 | 50 | −41664.94070 | 6.7508 11.9141 | 1.069 | 0.0653 |
| Our DFT code | r2scan (the frozen core as stored) | 500 | Mg6Ga4B8O24 | 8.779 | 50 | −41664.94070 | 6.7508 11.9141 |  |  |
| Our DFT code | hse06 (the frozen core as stored) | 500 | Mg6Ga4B8O24 | 8.779 | 10 | −41582.93520 | 5.8559 12.1986 |  |  |
| Our DFT code | r2scan (the frozen core as stored) | 500 | Mg6Ga4B8O24 | 8.779 | 28 | −41664.94065 | 6.7462 11.9141 | 1.069 | 0.0653 |
| VASP | r2scan | 420 | Mg6Ga4B8O24 | 8.779 | 28 | −383.11992 |  | −1.679 | 0.0955 |
| VASP | r2scan+rvv10 | 420 | Mg6Ga4B8O24 | 8.779 | 28 | −376.66662 |  | −2.852 | 0.1398 |
| Our DFT code | r2scan | 500 | Mg6Ga4B8O24 | 8.779 | 19 | −41664.88480 | 6.7486 11.9181 | 1.168 | 0.0529 |
| Our DFT code | r2scan | 500 | Mg6Ga4B8O24 | 8.779 | 50 | −41664.88480 | 6.7541 11.9181 | 1.168 | 0.0529 |
| Our DFT code | r2scan | 500 | Mg6Ga4B8O24 | 8.779 | 19 | −41664.88480 | 6.7486 11.9181 |  |  |

Its other runs
| Program | Run | Functional | Cutoff or basis | Atoms | k-mesh | Charge | Energy (eV) | Levels round the gap (eV) |
| --- | --- | --- | --- | --- | --- | --- | --- | --- |
| VASP | supercell | pbesol | 420 eV | 84 | one point |  | −616.84541 | 2.398 2.507 7.280 7.982 |
| VASP | supercell | pbesol | 420 eV | 84 | one point | -1 | −611.67868 | 2.306 2.354 7.179 7.911 |
| VASP | supercell | pbesol | 420 eV | 84 | one point | -1 | −610.51754 | 2.470 2.612 7.206 7.885 |
| VASP | supercell | pbesol | 420 eV | 84 | one point | -1 | −611.88335 | 2.297 2.373 7.229 7.958 |
| VASP | supercell | pbesol | 420 eV | 84 | one point | +1 | −616.39108 | 2.116 2.164 2.183 7.248 |
| VASP | supercell | pbesol | 420 eV | 84 | one point | +1 | −616.38681 | 2.119 2.165 2.184 7.255 |
| VASP | supercell | pbesol | 420 eV | 84 | one point | +1 | −615.62113 | 2.306 2.386 6.227 7.301 |
| VASP | supercell | pbesol | 420 eV | 84 | one point | -1 | −611.86798 | 2.303 2.372 7.233 7.968 |
| VASP | supercell | pbesol | 420 eV | 84 | one point |  | −614.21246 | 2.181 2.199 7.223 7.981; 2.205 2.260 2.305 7.236 |
| VASP | supercell | pbesol | 420 eV | 84 | one point |  | −612.22912 | 2.311 2.397 7.222 7.896; 2.384 2.775 3.934 7.228 |
| VASP | supercell | pbesol | 420 eV | 84 | one point |  | −614.20604 | 2.186 2.197 7.236 7.994; 2.210 2.264 2.310 7.248 |
| VASP | supercell | r2scan+rvv10 | 420 eV | 84 | one point |  | −753.29160 | 2.655 2.765 8.362 9.114 |
| VASP | supercell | r2scan+rvv10 | 420 eV | 84 | one point | -1 | −745.68451 | 2.533 2.629 8.311 9.091 |
| VASP | supercell | r2scan+rvv10 | 420 eV | 84 | one point | +1 | −750.16916 | 2.537 2.648 6.861 8.379 |
| VASP | supercell | r2scan+rvv10 | 420 eV | 84 | one point |  | −746.71896 | 2.538 2.576 8.301 9.042; 2.579 2.863 5.179 8.308 |
| VASP | supercell distorted for a carrier | pbesol | 420 eV | 84 | one point | -1 | −610.96604 | 2.711 3.567 7.200 7.919 |
| VASP | supercell distorted for a carrier | pbesol | 420 eV | 84 | one point | -1 | −610.99995 | 2.606 3.327 7.204 7.961 |
| VASP | supercell distorted for a carrier | pbesol | 420 eV | 84 | one point | -1 | −611.03115 | 2.793 3.678 7.226 7.934 |
| VASP | supercell distorted for a carrier | pbesol | 420 eV | 84 | one point | -1 | −610.84709 | 2.721 3.908 7.199 7.933 |
| VASP | supercell distorted for a carrier | r2scan+rvv10 | 420 eV | 84 | one point | -1 | −744.61875 | 3.006 4.298 8.325 9.076 |
| VASP | supercell distorted for a carrier | r2scan+rvv10 | 420 eV | 84 | one point | -1 | −744.78530 | 3.147 4.022 8.308 9.061 |
| VASP | supercell | pbesol | 420 eV | 84 | one point | -1 | −611.87918 | 2.299 2.373 7.234 7.967 |
| VASP | supercell | pbesol | 420 eV | 84 | one point | -1 | −611.88069 | 2.301 2.378 7.233 7.964 |
| VASP | supercell | pbesol | 420 eV | 84 | one point |  | −616.84388 | 2.392 2.499 7.283 7.983 |
| VASP | supercell | hse06 | 420 eV | 84 | one point | +1 | −710.88550 | 1.627 1.740 7.697 8.739 |
| VASP | supercell | hse06 | 420 eV | 84 | one point |  | −711.43994 | 1.742 1.853 8.689 9.425 |
| VASP | supercell | hse06 | 420 eV | 84 | one point | -1 | −706.17384 | 1.623 1.720 8.644 9.430 |
| VASP | supercell | hse06 | 420 eV | 84 | one point |  | −708.56281 | 1.579 1.677 8.678 9.509; 1.587 1.684 3.460 8.691 |
